# A swap for F2-1: Cs16ScGaFeCoH28

Its self-consistent runs, the preliminary ones and those for corrections included. Energies and band edges depend on the cutoff and k-points, and different programs and functionals share no zero. A gap that is reported also takes in k-points off these meshes
| Program | Functional | Cutoff (eV) | Cell | Å³/atom | k-points | Energy (eV) | Band edges on its mesh (eV) | Pressure (GPa) | Largest force (eV/Å) |
| --- | --- | --- | --- | --- | --- | --- | --- | --- | --- |
| Our DFT code | r2scan+rvv10 (spin) | 500 | Cs16Sc1Fe1Co1Ga1H28 | 23.480 | 6 | −106941.97117 | 4.0057 5.4886 | −0.109 | 0.0330 |
| Our DFT code | r2scan+rvv10 (spin) | 500 | Cs16Sc1Fe1Co1Ga1H28 | 23.077 | 6 | −106941.98967 | 4.1176 5.6054 | −0.001 | 0.0086 |
| Our DFT code | r2scan+rvv10 (spin) | 500 | Cs16Sc1Fe1Co1Ga1H28 | 23.077 | 19 | −106941.98997 | 4.1175 5.6020 | −0.002 | 0.0087 |
| Our DFT code | r2scan+rvv10 (spin) | 500 | Cs32Sc2Co2Fe2Ga2H56 | 23.077 | 3 | −213883.95290 | 4.1194 5.4757 | 0.006 | 0.0186 |
| Our DFT code | r2scan+rvv10 (spin) | 500 | Cs32Sc2Co2Fe2Ga2H56 | 23.077 | 3 | −213883.95293 | 4.1187 5.4761 | 0.006 | 0.0182 |
| Our DFT code | r2scan+rvv10 (spin) | 500 | Cs32Sc2Co2Fe2Ga2H56 | 23.077 | 3 | −213883.95290 | 4.1194 5.4759 | 0.006 | 0.0184 |
| Our DFT code | r2scan+rvv10 (spin) | 500 | Cs32Sc2Co2Fe2Ga2H56 | 23.077 | 3 | −213883.95290 | 4.1194 5.4758 | 0.006 | 0.0184 |
| Our DFT code | r2scan+rvv10 (spin) | 500 | Cs32Ga2Sc2Fe2Co2H56 | 23.077 | 3 | −213883.37110 | 4.2231 5.6633 | −0.032 | 0.0158 |
| Our DFT code | r2scan+rvv10 (spin) | 500 | Cs32Sc2Fe2Co2Ga2H56 | 23.077 | 3 | −213883.40088 | 4.9365 5.4952 | 0.086 | 0.0176 |
| Our DFT code | r2scan+rvv10 (spin) | 500 | Cs32Sc2Fe2Co2Ga2H56 | 23.077 | 3 | −213883.40088 | 4.9364 5.4951 | 0.086 | 0.0176 |
| Our DFT code | r2scan+rvv10 (spin) | 500 | Cs16Sc1Fe1Co1Ga1H28 | 23.077 | 13 | −106941.98996 | 4.1175 5.6022 | −0.002 | 0.0085 |
| Our DFT code | r2scan+rvv10 (spin) | 500 | Cs16Sc1Fe1Co1Ga1H28 | 23.077 | 19 | −106941.98997 | 4.1175 5.6020 |  |  |
| Our DFT code | r2scan+rvv10 (spin) | 500 | Cs16Sc1Fe1Co1Ga1H28 | 23.077 | 5 | −106941.99021 | 4.1175 5.6055 | −0.002 | 0.0087 |
| Our DFT code | r2scan+rvv10 (spin) | 500 | Cs32Sc2Co2Fe2Ga2H56 | 23.077 | 7 | −213883.95242 | 4.1192 5.4751 | 0.006 | 0.0184 |
| Our DFT code | r2scan+rvv10 (spin) | 500 | Cs32Sc2Fe2Co2Ga2H56 | 23.077 | 3 | −213883.97824 | 4.1179 5.6043 | 0.007 | 0.0166 |
| Our DFT code | r2scan+rvv10 (spin) | 500 | Cs32Sc2Fe2Co2Ga2H56 | 23.077 | 7 | −213883.97776 | 4.1178 5.6021 | 0.007 | 0.0167 |
